# Phonons of SeO2 in DFT: KSe5Br3N4O3

Calculated with VASP (r²SCAN+rVV10) and phonopy.

## The displacements

| Run | Atom | Displacement (Å) | Energy above the undisplaced cell (meV) | Restoring force over displacement (eV/Å²) | Electronic steps |
| --- | --- | --- | --- | --- | --- |
| 1 | O 1 | 0.0127 0.0000 0.0155 | 3.34 | 4.902 | 10 |
| 2 | O 1 | −0.0141 0.0141 0.0000 | 4.42 | 15.763 | 10 |
| 3 | O 33 | 0.0127 0.0000 0.0155 | 7.20 | 22.693 | 10 |
| 4 | O 33 | −0.0141 −0.0141 0.0000 | 4.52 | 9.683 | 10 |
| 5 | Se 65 | 0.0127 0.0000 0.0155 | 6.67 | 20.787 | 10 |
| 6 | Se 65 | −0.0141 0.0141 0.0000 | 8.46 | 34.138 | 10 |
| 7 | O 1 | −0.0127 0.0000 −0.0155 | 3.76 | 4.851 | 10 |
| 8 | O 1 | 0.0141 −0.0141 0.0000 | 4.55 | 16.168 | 10 |
| 9 | O 33 | −0.0127 0.0000 −0.0155 | 6.72 | 21.181 | 10 |
| 10 | Se 65 | −0.0127 0.0000 −0.0155 | 7.22 | 22.924 | 10 |
| 11 | Se 65 | 0.0141 −0.0141 0.0000 | 7.54 | 32.975 | 10 |
| 12 | O 33 | 0.0141 0.0141 0.0000 | 4.51 | 9.679 | 10 |

## The run that the report quotes

```
DAV:   4    -0.894541891439E+03   -0.14345E-02   -0.37381E-02  1152   0.822E-01    0.333E-01
DAV:   5    -0.894540513399E+03    0.13780E-02   -0.62200E-03  1120   0.310E-01    0.601E-02
DAV:   6    -0.894540753395E+03   -0.24000E-03   -0.19227E-03  1096   0.106E-01    0.606E-02
DAV:   7    -0.894540742660E+03    0.10735E-04   -0.11199E-04  1176   0.439E-02    0.383E-02
DAV:   8    -0.894540758506E+03   -0.15847E-04   -0.69170E-05  1168   0.306E-02    0.113E-02
DAV:   9    -0.894540762261E+03   -0.37550E-05   -0.12766E-05   696   0.125E-02    0.436E-03
DAV:  10    -0.894540762161E+03    0.10005E-06   -0.43477E-06   520   0.514E-03
   1 F= -.89454076E+03 E0= -.89454076E+03  d E =-.170518E-20
```

```
  FREE ENERGIE OF THE ION-ELECTRON SYSTEM (eV)
  ---------------------------------------------------
  free  energy   TOTEN  =      -894.54076216 eV

  energy  without entropy=     -894.54076216  energy(sigma->0) =     -894.54076216
 POSITION                                       TOTAL-FORCE (eV/Angst)
 -----------------------------------------------------------------------------------
     -5.57419     -3.65942      2.53007         0.008095      0.513090     -0.000000
     -5.57419     -3.65942      7.59020         0.016001      0.020306     -0.001459
     -5.57419      4.63031      2.53007         0.017987      0.018040     -0.000000
     -5.57419      4.63031      7.59020         0.016001      0.020306      0.001459
     -2.71554     -4.63031      2.53007        -0.017321     -0.006838     -0.000000
     -2.71554     -4.63031      7.59020        -0.016820     -0.018896      0.001835
     -2.71554      3.65942      2.53007        -0.015738     -0.021352     -0.000000
     -2.71554      3.65942      7.59020        -0.016820     -0.018896     -0.001835
     -3.65942     -2.71554      0.00000         0.016252     -0.016823      0.001463
     -3.65942     -2.71554      5.06013         0.016252     -0.016823     -0.001463
    -11.94915     -2.71554      0.00000         0.023022     -0.017953     -0.000591
     -3.65942      5.57419      5.06013         0.023022     -0.017953      0.000591
    -12.92004      2.71554      0.00000        -0.010885      0.019034     -0.014959
     -4.63031     -5.57419      5.06013        -0.010885      0.019034      0.014959
     -4.63031      2.71554      0.00000        -0.019896      0.017093     -0.000133
     -4.63031      2.71554      5.06013        -0.019896      0.017093      0.000133
     -7.80428     -1.42932      0.00000         0.023359      0.015945      0.000649
     -7.80428     -1.42932      5.06013         0.023359      0.015945     -0.000649
     -7.80428      6.86041      0.00000         0.020878      0.018149     -0.001730
      0.48545     -1.42932      5.06013         0.020878      0.018149      0.001730
      1.42932      0.48545      2.53007        -0.021161      0.007337     -0.000000
      1.42932      0.48545      7.59020        -0.017145      0.022179     -0.002063
     -6.86041      0.48545      2.53007        -0.016248      0.017970     -0.000000
     -6.86041      0.48545      7.59020        -0.017145      0.022179      0.002063
     -1.42932     -0.48545      2.53007         0.016295     -0.017842     -0.000000
     -1.42932     -0.48545      7.59020         0.018381     -0.022093     -0.001055
     -9.71905     -0.48545      2.53007         0.019659     -0.027712     -0.000000
     -9.71905     -0.48545      7.59020         0.018381     -0.022093      0.001055
     -8.77518      1.42932      0.00000        -0.017204     -0.017606     -0.001370
     -8.77518      1.42932      5.06013        -0.017204     -0.017606      0.001370
     -8.77518     -6.86041      0.00000        -0.004473     -0.011364      0.004868
     -0.48545      1.42932      5.06013        -0.004473     -0.011364     -0.004868
     -7.14372     -5.29088      1.26503        -0.179482      0.094461     -0.091213
      1.14601      2.99885      6.32516        -0.016169      0.007394     -0.011504
     -7.14372      2.99885      1.26503        -0.010377      0.010639     -0.000205
     -7.14372      2.99885      6.32516        -0.010441      0.012291      0.003022
    -11.28858      1.14601      3.79510        -0.003235     -0.012869     -0.000670
      5.29088      1.14601      8.85523        -0.010995     -0.010240      0.002227
     -2.99885      1.14601      3.79510        -0.009460     -0.011167     -0.001441
     -2.99885      1.14601      8.85523        -0.005010     -0.015251     -0.008697
     -5.29088     -1.14601      3.79510         0.011450      0.009421      0.000539
     -5.29088     -1.14601      8.85523         0.009005      0.012347     -0.003681
     -5.29088      7.14372      3.79510         0.013475      0.007167      0.006084
      2.99885     -1.14601      8.85523         0.010725      0.007642      0.003434
     -9.43574      5.29088      1.26503         0.011430     -0.007474     -0.002698
     -1.14601     -2.99885      6.32516         0.010348     -0.010783      0.000677
     -9.43574     -2.99885      1.26503         0.012451     -0.012331      0.000963
     -1.14601      5.29088      6.32516         0.011763     -0.010598     -0.000697
     -1.14601     -2.99885      3.79510         0.011430     -0.007474      0.002698
     -1.14601     -2.99885      8.85523         0.011763     -0.010598      0.000697
     -9.43574     -2.99885      3.79510         0.012451     -0.012331     -0.000963
     -1.14601      5.29088      8.85523         0.010348     -0.010783     -0.000677
     -5.29088     -1.14601      1.26503         0.011450      0.009421     -0.000539
     -5.29088     -1.14601      6.32516         0.010725      0.007642     -0.003434
    -13.58061     -1.14601      1.26503         0.013475      0.007167     -0.006084
      2.99885     -1.14601      6.32516         0.009005      0.012347      0.003681
    -11.28858      1.14601      1.26503        -0.003235     -0.012869      0.000670
     -2.99885     -7.14372      6.32516        -0.005010     -0.015251      0.008697
     -2.99885      1.14601      1.26503        -0.009460     -0.011167      0.001441
     -2.99885      1.14601      6.32516        -0.010995     -0.010240     -0.002227
     -7.14372     -5.29088      3.79510        -0.179482      0.094461      0.091213
      1.14601      2.99885      8.85523        -0.010441      0.012291     -0.003022
     -7.14372      2.99885      3.79510        -0.010377      0.010639      0.000205
      1.14601     -5.29088      8.85523        -0.016169      0.007394      0.011504
     -5.87104     -5.25548      2.53007         0.331035     -0.663809     -0.000000
      2.43284      3.02011      7.59020         0.019193     -0.017921      0.003048
     -5.85689      3.02011      2.53007         0.010876     -0.016386     -0.000000
     -5.85689      3.02011      7.59020         0.019193     -0.017921     -0.003048
     -2.43284     -3.02011      2.53007        -0.007348      0.004661     -0.000000
     -2.43284     -3.02011      7.59020        -0.011503      0.016314     -0.000070
    -10.72257     -3.02011      2.53007        -0.014963      0.021167     -0.000000
     -2.43284      5.26962      7.59020        -0.011503      0.016314      0.000070
     -5.26962     -2.43284      0.00000        -0.010955     -0.000254     -0.012395
     -5.26962     -2.43284      5.06013        -0.010955     -0.000254      0.012395
    -13.55936     -2.43284      0.00000        -0.019105     -0.008213      0.006463
     -5.26962      5.85689      5.06013        -0.019105     -0.008213     -0.006463
    -11.30984      2.43284      0.00000        -0.004716      0.016002      0.012448
     -3.02011     -5.85689      5.06013        -0.004716      0.016002     -0.012448
     -3.02011      2.43284      0.00000         0.015418      0.011914     -0.002241
     -3.02011      2.43284      5.06013         0.015418      0.011914      0.002241
     -9.41449      6.57770      0.00000        -0.016655      0.008699      0.001337
     -1.12476     -1.71203      5.06013        -0.016655      0.008699     -0.001337
     -9.41449     -1.71203      0.00000        -0.021143      0.013650     -0.000861
     -9.41449     -1.71203      5.06013        -0.021143      0.013650      0.000861
     -6.57770     -1.12476      2.53007        -0.013634     -0.009339     -0.000000
     -6.57770     -1.12476      7.59020        -0.011312     -0.019938      0.004455
     -6.57770      7.16497      2.53007        -0.019259     -0.003929     -0.000000
      1.71203     -1.12476      7.59020        -0.011312     -0.019938     -0.004455
    -10.00176      1.12476      2.53007        -0.003723      0.024537     -0.000000
     -1.71203     -7.16497      7.59020         0.005391      0.018557     -0.008825
     -1.71203      1.12476      2.53007         0.007684      0.013111     -0.000000
     -1.71203      1.12476      7.59020         0.005391      0.018557      0.008825
     -7.16497     -6.57770      0.00000         0.022275     -0.032038     -0.013518
      1.12476      1.71203      5.06013         0.022275     -0.032038      0.013518
     -7.16497      1.71203      0.00000         0.015045     -0.011747      0.001521
     -7.16497      1.71203      5.06013         0.015045     -0.011747     -0.001521
 -----------------------------------------------------------------------------------
    total drift:                                0.000084      0.000118      0.000008
```

## Frequencies at the wave vectors that the supercell holds, in THz

(0.250, 0.500, 0.500): 1.42 1.42 2.04 2.04 2.06 2.06 2.40 2.40 2.81 2.81 3.07 3.07 3.78 3.78 4.21 4.21 4.66 4.66 4.76 4.76 5.35 5.35 5.80 5.80 5.80 5.80 6.52 6.52 7.31 7.31 7.89 7.89 8.16 8.16 8.28 8.28 8.49 8.49 8.55 8.55 9.15 9.15 10.04 10.04 10.09 10.09 10.55 10.55 16.16 16.16 16.39 16.39 16.70 16.70 17.11 17.11 18.03 18.03 18.62 18.62 20.78 20.78 21.91 21.91 26.86 26.86 27.20 27.20 27.70 27.70 27.74 27.74

(0.500, 0.000, 0.000): 1.73 1.73 2.16 2.16 2.27 2.27 2.30 2.30 2.59 2.59 3.14 3.14 3.58 3.58 4.13 4.13 5.14 5.14 5.61 5.61 5.80 5.80 6.36 6.36 6.71 6.71 6.88 6.88 6.91 6.91 7.09 7.09 7.53 7.53 8.15 8.15 8.41 8.41 8.59 8.59 9.72 9.72 9.76 9.76 9.89 9.89 10.90 10.90 16.77 16.77 17.04 17.04 17.10 17.10 17.46 17.46 19.05 19.05 19.41 19.41 19.99 19.99 21.01 21.01 26.58 26.58 26.62 26.62 27.53 27.53 27.72 27.72

Further known sources of error: the phonons' missing dipole–dipole term.
